# The study of self-trapping for S7: CsPoF3

Its other runs
| Program | Run | Functional | Cutoff or basis | Atoms | k-mesh | Energy (eV) | Levels round the gap (eV) |
| --- | --- | --- | --- | --- | --- | --- | --- |
| VASP | supercell | pbesol | 300 eV | 60 | one point | −256.48477 | 1.292 1.318 3.091 3.149 |
| VASP | supercell | r2scan+rvv10 | 420 eV | 60 | one point | −1248.66580 | 1.128 1.173 3.199 3.222 |
| VASP | supercell distorted for a carrier | pbesol | 300 eV | 60 | one point | −256.07713 | 1.269 2.054 3.124 3.375 |
| VASP | supercell distorted for a carrier | pbesol | 300 eV | 60 | one point | −256.05352 | 1.279 2.081 3.134 3.392 |
| VASP | supercell distorted for a carrier | pbesol | 300 eV | 60 | one point | −256.07268 | 1.288 2.063 3.151 3.392 |
| VASP | supercell distorted for a carrier | pbesol | 300 eV | 60 | one point | −256.08398 | 1.265 2.039 3.118 3.373 |
| VASP | supercell distorted for a carrier | pbesol | 300 eV | 60 | one point | −255.96379 | 1.425 2.252 3.111 3.401 |
| VASP | supercell distorted for a carrier | pbesol | 300 eV | 60 | one point | −255.90511 | 1.442 2.306 3.112 3.418 |
| VASP | supercell distorted for a carrier | pbesol | 300 eV | 60 | one point | −256.06972 | 1.278 2.053 3.119 3.364 |
| VASP | supercell distorted for a carrier | r2scan+rvv10 | 420 eV | 60 | one point | −1248.22550 | 1.272 2.020 3.207 3.442 |
| VASP | supercell distorted for a carrier | r2scan+rvv10 | 420 eV | 60 | one point | −1248.24733 | 1.282 1.994 3.220 3.445 |
| VASP | supercell | pbesol | 300 eV | 60 | one point | −256.46038 | 1.276 1.351 3.038 3.180 |
| VASP | supercell | pbesol | 300 eV | 60 | one point | −256.48190 | 1.300 1.325 3.094 3.147 |
